# The study of self-trapping for S42: TbPrHf2F14

Its other runs
| Program | Run | Functional | Cutoff or basis | Atoms | k-mesh | Energy (eV) | Levels round the gap (eV) |
| --- | --- | --- | --- | --- | --- | --- | --- |
| VASP | supercell | pbesol | 300 eV | 108 | one point | −776.30529 | −1.064 −1.050 5.858 5.906 |
| VASP | supercell | r2scan+rvv10 | 420 eV | 108 | one point | −1601.62176 | −1.827 −1.811 5.833 5.893 |
| VASP | supercell distorted for a carrier | pbesol | 300 eV | 108 | one point | −775.41567 | −0.926 −0.852 4.275 4.577 |
| VASP | supercell distorted for a carrier | pbesol | 300 eV | 108 | one point | −775.20440 | −0.919 −0.806 4.082 4.432 |
| VASP | supercell distorted for a carrier | r2scan+rvv10 | 420 eV | 108 | one point | −1600.54546 | −1.678 −1.537 3.997 4.312 |
| VASP | supercell | pbesol | 300 eV | 108 | one point | −776.29745 | −1.058 −1.045 5.858 5.905 |
| VASP | supercell distorted for a carrier | pbesol | 300 eV | 108 | one point | −775.77546 | −0.924 −0.908 5.171 5.191 |
| VASP | supercell distorted for a carrier | pbesol | 300 eV | 108 | one point | −775.78832 | −0.953 −0.912 5.158 5.234 |
| VASP | supercell distorted for a carrier | pbesol | 300 eV | 108 | one point | −775.76607 | −0.933 −0.857 5.138 5.200 |
| VASP | supercell distorted for a carrier | pbesol | 300 eV | 108 | one point | −775.84818 | −0.919 −0.901 5.175 5.262 |
| VASP | supercell distorted for a carrier | pbesol | 300 eV | 108 | one point | −775.88707 | −0.958 −0.917 5.231 5.304 |
| VASP | supercell distorted for a carrier | pbesol | 300 eV | 108 | one point | −775.83005 | −0.933 −0.864 5.172 5.276 |
| VASP | supercell distorted for a carrier | r2scan+rvv10 | 420 eV | 108 | one point | −1601.12220 | −1.670 −1.656 5.040 5.190 |
